# Phonons of Al2PbBr8 in DFT: LiErAlPbBr9

Calculated with VASP (r²SCAN+rVV10) and phonopy.

## The displacements

| Run | Atom | Displacement (Å) | Energy above the undisplaced cell (meV) | Restoring force over displacement (eV/Å²) | Electronic steps |
| --- | --- | --- | --- | --- | --- |
| 1 | Al 1 | 0.0121 −0.0159 −0.0001 | 2.33 | 11.819 | 10 |
| 2 | Al 1 | 0.0121 0.0159 0.0001 | 2.75 | 14.152 | 10 |
| 3 | Al 1 | −0.0119 0.0007 0.0161 | 2.60 | 12.526 | 10 |
| 4 | Al 3 | 0.0121 −0.0159 −0.0001 | 2.75 | 14.153 | 10 |
| 5 | Al 3 | 0.0121 0.0159 0.0001 | 2.32 | 11.825 | 10 |
| 6 | Al 3 | −0.0119 0.0007 0.0161 | 2.60 | 12.944 | 10 |
| 7 | Br 9 | 0.0121 −0.0159 −0.0001 | 1.09 | 5.254 | 10 |
| 8 | Br 9 | 0.0121 0.0159 0.0001 | 0.52 | 2.524 | 10 |
| 9 | Br 9 | −0.0119 0.0007 0.0161 | 0.30 | 1.559 | 10 |
| 10 | Br 11 | 0.0121 −0.0159 −0.0001 | 0.51 | 2.521 | 10 |
| 11 | Br 11 | 0.0121 0.0159 0.0001 | 1.08 | 5.261 | 10 |
| 12 | Br 11 | −0.0119 0.0007 0.0161 | 1.96 | 10.100 | 10 |
| 13 | Br 17 | 0.0121 −0.0159 −0.0001 | 1.15 | 6.015 | 10 |
| 14 | Br 17 | 0.0121 0.0159 0.0001 | 0.64 | 3.144 | 10 |
| 15 | Br 17 | −0.0119 0.0007 0.0161 | 2.04 | 8.926 | 10 |
| 16 | Br 19 | 0.0121 −0.0159 −0.0001 | 0.67 | 3.144 | 10 |
| 17 | Br 19 | 0.0121 0.0159 0.0001 | 1.14 | 6.015 | 10 |
| 18 | Br 19 | −0.0119 0.0007 0.0161 | 0.12 | 1.534 | 10 |
| 19 | Br 21 | 0.0121 −0.0159 −0.0001 | 0.48 | 3.441 | 10 |
| 20 | Br 21 | 0.0121 0.0159 0.0001 | 1.29 | 7.302 | 10 |
| 21 | Br 21 | −0.0119 0.0007 0.0161 | 1.17 | 4.585 | 10 |
| 22 | Br 27 | 0.0121 −0.0159 −0.0001 | 1.57 | 7.030 | 10 |
| 23 | Br 27 | 0.0121 0.0159 0.0001 | 0.88 | 3.454 | 10 |
| 24 | Br 27 | −0.0119 0.0007 0.0161 | 0.53 | 3.214 | 10 |
| 25 | Br 29 | 0.0121 −0.0159 −0.0001 | 0.55 | 4.101 | 10 |
| 26 | Br 29 | 0.0121 0.0159 0.0001 | 1.82 | 7.232 | 10 |
| 27 | Br 29 | −0.0119 0.0007 0.0161 | 0.90 | 3.875 | 10 |
| 28 | Br 35 | 0.0121 −0.0159 −0.0001 | 1.13 | 7.592 | 10 |
| 29 | Br 35 | 0.0121 0.0159 0.0001 | 1.10 | 4.118 | 10 |
| 30 | Br 35 | −0.0119 0.0007 0.0161 | 1.26 | 5.200 | 10 |
| 31 | Pb 41 | 0.0121 −0.0159 −0.0001 | 0.37 | 2.621 | 10 |
| 32 | Pb 41 | 0.0121 0.0159 0.0001 | 0.37 | 2.597 | 11 |
| 33 | Pb 41 | −0.0119 0.0007 0.0161 | 0.67 | 2.557 | 10 |
| 34 | Al 1 | −0.0121 0.0159 0.0001 | 2.40 | 11.845 | 10 |
| 35 | Al 1 | −0.0121 −0.0159 −0.0001 | 2.92 | 14.239 | 10 |
| 36 | Al 1 | 0.0119 −0.0007 −0.0161 | 2.28 | 11.923 | 11 |
| 37 | Al 3 | −0.0121 0.0159 0.0001 | 2.92 | 14.240 | 10 |
| 38 | Al 3 | −0.0121 −0.0159 −0.0001 | 2.41 | 11.853 | 10 |
| 39 | Al 3 | 0.0119 −0.0007 −0.0161 | 2.69 | 13.551 | 10 |
| 40 | Br 9 | −0.0121 0.0159 0.0001 | 1.03 | 5.349 | 10 |
| 41 | Br 9 | −0.0121 −0.0159 −0.0001 | 0.49 | 2.519 | 10 |
| 42 | Br 9 | 0.0119 −0.0007 −0.0161 | 0.32 | 1.549 | 10 |
| 43 | Br 11 | −0.0121 0.0159 0.0001 | 0.49 | 2.514 | 10 |
| 44 | Br 11 | −0.0121 −0.0159 −0.0001 | 1.03 | 5.349 | 10 |
| 45 | Br 11 | 0.0119 −0.0007 −0.0161 | 1.93 | 9.408 | 10 |
| 46 | Br 17 | −0.0121 0.0159 0.0001 | 1.22 | 5.855 | 10 |
| 47 | Br 17 | −0.0121 −0.0159 −0.0001 | 0.64 | 3.242 | 10 |
| 48 | Br 17 | 0.0119 −0.0007 −0.0161 | 1.66 | 9.592 | 10 |
| 49 | Br 19 | −0.0121 0.0159 0.0001 | 0.61 | 3.237 | 10 |
| 50 | Br 19 | −0.0121 −0.0159 −0.0001 | 1.23 | 5.859 | 10 |
| 51 | Br 19 | 0.0119 −0.0007 −0.0161 | 0.50 | 1.536 | 10 |
| 52 | Br 21 | −0.0121 0.0159 0.0001 | 0.90 | 3.460 | 10 |
| 53 | Br 21 | −0.0121 −0.0159 −0.0001 | 1.58 | 7.023 | 10 |
| 54 | Br 21 | 0.0119 −0.0007 −0.0161 | 0.68 | 4.662 | 10 |
| 55 | Br 27 | −0.0121 0.0159 0.0001 | 1.29 | 7.308 | 10 |
| 56 | Br 27 | −0.0121 −0.0159 −0.0001 | 0.49 | 3.432 | 10 |
| 57 | Br 27 | 0.0119 −0.0007 −0.0161 | 0.74 | 3.138 | 10 |
| 58 | Br 29 | −0.0121 0.0159 0.0001 | 1.09 | 4.103 | 11 |
| 59 | Br 29 | −0.0121 −0.0159 −0.0001 | 1.14 | 7.589 | 10 |
| 60 | Br 29 | 0.0119 −0.0007 −0.0161 | 0.66 | 3.951 | 10 |
| 61 | Br 35 | −0.0121 0.0159 0.0001 | 1.83 | 7.237 | 10 |
| 62 | Br 35 | −0.0121 −0.0159 −0.0001 | 0.55 | 4.104 | 10 |
| 63 | Br 35 | 0.0119 −0.0007 −0.0161 | 0.84 | 5.303 | 10 |
| 64 | Pb 41 | −0.0121 0.0159 0.0001 | 0.69 | 2.680 | 10 |
| 65 | Pb 41 | −0.0121 −0.0159 −0.0001 | 0.69 | 2.707 | 11 |
| 66 | Pb 41 | 0.0119 −0.0007 −0.0161 | 0.36 | 2.522 | 11 |

## The run that the report quotes

```
DAV:   4    -0.747383073515E+03    0.17789E-01   -0.15149E-01   608   0.107E+00    0.103E+00
DAV:   5    -0.747384071787E+03   -0.99827E-03   -0.13966E-02   592   0.409E-01    0.615E-01
DAV:   6    -0.747383066207E+03    0.10056E-02   -0.18211E-03   584   0.176E-01    0.139E-01
DAV:   7    -0.747383158546E+03   -0.92339E-04   -0.21158E-04   576   0.404E-02    0.498E-02
DAV:   8    -0.747383175029E+03   -0.16483E-04   -0.14004E-05   520   0.100E-02    0.337E-02
DAV:   9    -0.747383201893E+03   -0.26864E-04   -0.45901E-06   416   0.742E-03    0.227E-03
DAV:  10    -0.747383200775E+03    0.11187E-05   -0.88377E-07   280   0.576E-03
   1 F= -.74738320E+03 E0= -.74738320E+03  d E =-.331562E-14
```

```
  FREE ENERGIE OF THE ION-ELECTRON SYSTEM (eV)
  ---------------------------------------------------
  free  energy   TOTEN  =      -747.38320077 eV

  energy  without entropy=     -747.38320077  energy(sigma->0) =     -747.38320077
 POSITION                                       TOTAL-FORCE (eV/Angst)
 -----------------------------------------------------------------------------------
      1.88240      0.09072      1.75485         0.003148      0.005231     -0.003857
      9.23769      0.09069      1.75479         0.007930      0.008570     -0.006139
      1.87248      4.98319      3.22857         0.188341     -0.219533     -0.005532
      1.88324     -4.71358      3.19739         0.001129     -0.001338      0.004745
     -1.87603      0.34910      8.18150        -0.001806      0.001566      0.003100
      5.47925      0.34907      8.18144        -0.009437     -0.003054      0.003749
      5.47842      5.15337      6.73890        -0.007993     -0.001802     -0.005969
      5.47708     -4.52747      6.70777        -0.006702     -0.003091     -0.000252
     11.09472     -0.25307      3.06974        -0.003147      0.000250      0.000631
      3.73944     -0.25304      3.06980         0.003237     -0.001853      0.000400
      3.74150      5.31129      1.91344        -0.051185     -0.000117      0.037740
      3.74016     -4.36956      1.88231         0.002680      0.000387     -0.001023
      3.62222      0.69283      6.86649         0.003297     -0.001316      0.001231
     -3.73306      0.69286      6.86655         0.000546     -0.001282     -0.000141
      3.62150      4.80935      8.05398         0.001173      0.002031      0.001824
      3.62016     -4.87150      8.02285         0.000932      0.001401     -0.000579
      0.01563      0.53798      3.06832         0.000409     -0.001278     -0.012485
      7.37091      0.53795      3.06826        -0.000813     -0.003875     -0.011713
      7.37162     -5.16144      1.88453        -0.042764      0.000884     -0.014350
      7.37295      4.51941      1.91567         0.000630      0.002045      0.011688
     -2.42227     -1.44691      9.52666         0.015420     -0.005135      0.000804
      4.93301     -1.44693      9.52660         0.015766     -0.001524     -0.003516
     -0.01129     -4.07962      8.02062         0.001661     -0.001532     -0.010402
     -0.00996      5.60122      8.05176        -0.000147      0.000201     -0.012782
      2.42864      1.88672      0.40969        -0.015688      0.002477      0.002233
      9.78393      1.88669      0.40963        -0.014772      0.000271      0.006642
      2.43156      3.17118      4.57343        -0.054110      0.096601     -0.060223
      2.43022     -6.50967      4.54230        -0.013707     -0.002659     -0.003683
      6.11297      2.19650      9.42136        -0.003241     -0.017617     -0.008453
     -1.24232      2.19653      9.42141        -0.007097     -0.019894     -0.007045
      4.93143      6.94945      5.39399         0.014556      0.003873      0.003960
      4.93010     -2.73139      5.36286         0.016283      0.004107      0.000391
      8.60398     -1.75674      0.51488         0.002992      0.015516      0.009580
      1.24869     -1.75671      0.51493         0.004612      0.017629      0.007927
      8.60551     -2.86571      4.43666        -0.029317      0.091801      0.068718
      1.25022     -2.86568      4.43672         0.005123     -0.019263     -0.007681
     -0.00926     -0.09816      6.86803        -0.001372      0.000274      0.012851
      7.34603     -0.09819      6.86798         0.001360      0.000552      0.011608
      6.11143      3.30547      5.49957        -0.002536      0.019015      0.009713
     -1.24385      3.30549      5.49963        -0.005359      0.020980      0.007705
      1.13937      2.75114      7.46025         0.021511      0.000647     -0.017687
      1.13804     -6.92970      7.42911         0.011689      0.000672      0.000282
      6.22362      7.36949      2.50718        -0.017269     -0.004465     -0.002332
      6.22229     -2.31135      2.47604        -0.035964      0.013644     -0.011678
 -----------------------------------------------------------------------------------
    total drift:                                0.000196      0.000036      0.000137
```

## Frequencies at the wave vectors that the supercell holds, in THz

(0.500, 0.500, 0.500): 0.91 0.95 0.95 0.97 1.01 1.09 1.11 1.22 1.24 1.24 1.30 1.42 1.50 1.51 1.53 1.62 1.66 1.67 1.69 1.75 1.75 1.92 1.98 2.03 2.11 2.19 2.19 2.34 2.35 2.41 2.46 2.47 2.50 2.58 2.84 2.88 2.97 3.07 3.31 3.32 3.33 3.35 3.37 3.52 3.52 3.53 3.86 3.89 3.93 3.96 6.20 6.22 6.33 6.33 11.22 11.24 11.41 11.48 11.49 11.53 11.65 11.92 12.20 12.59 12.60 12.88

Further known sources of error: the phonons' missing dipole–dipole term.
